# Local structure and the atoms' vibrations: RbVPo3, polymorph S5

The nominal charges in RbVPo3 are Rb +1, V +5 and Po -2.

DFT's structure of S5 here is the one relaxed without spin. The later calculation from the structure with moments replaces this one.

Local structure and the atoms' vibrations of polymorph S5: near contacts, from PET-MAD's harmonic phonons
| Pair | Contacts in the primitive cell | Mean length (Å) | Static variance (Å²) | Thermal σ² at 20 K (Å²) | At 300 K | Range of lengths (Å) | Range of σ² at 300 K |
| --- | --- | --- | --- | --- | --- | --- | --- |
| V–V | 2 | 2.572 | 0.0007 | 0.0037 | 0.0130 | 2.547 to 2.598 | 0.0126 to 0.0135 |
| Rb–V | 16 | 4.746 | 0.0203 | 0.0063 | 0.0428 | 4.510 to 5.024 | 0.0354 to 0.0512 |
| V–Po | 24 | 2.819 | 0.0034 | 0.0026 | 0.0091 | 2.749 to 2.901 | 0.0068 to 0.0121 |
| Rb–Rb from 4.41 Å | 2 | 4.421 | 0.0001 | 0.0083 | 0.0691 | 4.414 to 4.429 | 0.0688 to 0.0694 |
| Rb–Rb from 4.65 Å | 2 | 4.662 | 0.0002 | 0.0093 | 0.0828 | 4.649 to 4.675 | 0.0810 to 0.0846 |
| Rb–Po | 32 | 3.917 | 0.0218 | 0.0053 | 0.0423 | 3.692 to 4.189 | 0.0233 to 0.0666 |
| Po–Po | 12 | 3.249 | 0.0002 | 0.0021 | 0.0124 | 3.226 to 3.263 | 0.0113 to 0.0132 |

The atoms' vibrations in S5, where β is the reduced partition function ratio for a nominal isotope one unit heavier than the element's mean mass
| Element | Kinetic energy at 300 K (meV) | Mean force constant (N/m) | 1000 ln β per mass unit at 300 K | At 600 K |
| --- | --- | --- | --- | --- |
| V | 41.35 | 106 | 1.92 | 0.48 |
| Rb | 39.04 | 18 | 0.12 | 0.03 |
| Po | 39.18 | 67 | not calculated | not calculated |

Limits and warnings
The motion is harmonic, so the peaks are symmetric. These values have no error bar of their own. In a shaken cell the potential's harmonic forces are 0.85 times r²SCAN+rVV10's, and σ² goes as the inverse square root of that ratio when cold and as its inverse when hot.
For these phonons DFT's structure of S5 was relaxed afresh in PET-MAD, which changed it by 5.1% in volume and up to 0.45 Å in an atom's place. The phonons are those of the result, which can differ from the search's structure too.

In S5 46% of the rms force at 600 K isn't harmonic, so its values at that temperature and above are rough.
For Rb in S5 42% of the rms force isn't harmonic at 300 K, so that element's motion is rough from there.
No separate long-range electric term is added to the phonons, so the splitting of longitudinal from transverse optical modes is missing at Γ and rough near it.
No neutron scattering length is tabulated for Po in pymatgen, so no G(r) is given for neutrons.

Potential
The potential here is PET-MAD (pet-mad-s v1.6.0), an open one that learned r²SCAN and covers these elements. It has no spin–orbit coupling, and no bar covers that. Po is given a mass of 208.98, and the heat and damage of radioactive decay are left out.

Wall time and hardware
The phonons and the pair distributions, in PET-MAD, for S5 (20 atoms in the cell): 152 s on 60 CPU cores, of which the potential used 32.

Further known sources of error: the form of the fit or interpolation.
